# Charges and bonding: K2TlAgHg2Sb6O18, polymorph F1-15

Calculated with VASP (r²SCAN+rVV10, r²SCAN and HSE06).

The nominal charges in K2TlAgHg2Sb6O18 are K +1, Tl +1, Ag +1, Hg +1, Sb +5 and O -2.

Charges and bonding of K2TlAgHg2Sb6O18 in polymorph F1-15
Structure: F1-15 (P1), 60 atoms
Method: Bader basins of the density in r²SCAN with rVV10, by critic2

Bader charges (e) and basin volumes (Å³), as each element's mean (± is the change with lighter settings and to HSE06, and at least 0.01)
K: +0.85 ± 0.01, nominal charge +1, volume 19.5
Tl: +0.79 ± 0.03, nominal charge +1, volume 25.4
Ag: +0.63 ± 0.01, nominal charge +1, volume 18.8
Hg: +0.66 ± 0.03, nominal charge +1, volume 22.8, sites from +0.64 to +0.69
Sb: +3.09 ± 0.01, nominal charge +5, volume 9.0, sites from +3.08 to +3.10
O: -1.28 ± 0.01, nominal charge -2, volume 13.4, sites from -1.31 to -1.24
Nominal charges are assumed with the formula, for every polymorph alike, and need not be this structure's oxidation states

Hirshfeld charges (e), as each element's mean
K +0.27, Tl +0.34, Ag +0.30, Hg +0.40, Sb +0.67, O -0.33

Least density on the line between neighbours (e/Å³), as a mean, with their mean distance and the ELF there
Sb–O: 0.83 at 1.98 Å, ELF 0.39
Hg–Hg: 0.51 at 2.58 Å, ELF 0.31
Hg–O: 0.41 at 2.33 Å, ELF 0.14
Ag–Hg: 0.23 at 2.89 Å, ELF 0.14
Ag–O: 0.22 at 2.56 Å, ELF 0.07
Tl–Ag: 0.18 at 3.00 Å, ELF 0.12
K–O: 0.14 at 2.65 Å, ELF 0.04
K–Tl: 0.07 at 3.32 Å, ELF 0.03

Range of the smooth density's electrostatic energy at the nuclei, among each element's sites (eV; not core levels: no exchange, correlation or one-centre terms)
K 0.23, Tl 0.04, Ag 0.01, Hg 0.07, Sb 0.29, O 0.72

Wall time and hardware
Rough PBE steps, only to start the orbitals (for the charges), in VASP at 600 eV, 60 atoms of F1-15 (P1), 8 k-points, 344 bands: 975 s on 16 CPU cores (AMD EPYC)
r²SCAN+rVV10, self-consistent (for the charges), in VASP at 600 eV, 60 atoms of F1-15 (P1), 8 k-points, 344 bands: 976 s on 16 CPU cores (AMD EPYC)
r²SCAN+rVV10, ELF of converged orbitals (for the charges), in VASP at 600 eV, 60 atoms of F1-15 (P1), 8 k-points, 344 bands: 16 s on 16 CPU cores (AMD EPYC)
Rough PBE steps, only to start the orbitals (for the charges' error bars), in VASP at 500 eV, 60 atoms of F1-15 (P1), 2 k-points, 344 bands: 180 s on 16 CPU cores (AMD EPYC)
r²SCAN, self-consistent (for the charges' error bars), in VASP at 500 eV, 60 atoms of F1-15 (P1), 2 k-points, 344 bands: 146 s on 16 CPU cores (AMD EPYC)
HSE06, self-consistent from converged r²SCAN orbitals (for the charges' error bars), in VASP at 500 eV, 60 atoms of F1-15 (P1), 2 k-points, 304 bands: 1539 s on 16 CPU cores (AMD EPYC)
Bader basins in critic2, 60 atoms of F1-15 (P1), grid 108×150×192: 9.3 s with 16 CPU threads (AMD EPYC)
Hirshfeld charges in critic2, 60 atoms of F1-15 (P1), grid 108×150×192: 20.5 s with 16 CPU threads (AMD EPYC)
